# The linear electro-optic effect: Sn2B2OF8, polymorph S4

The nominal charges in Sn2B2OF8 are Sn +2, B +3, O -2 and F -1.

The state of this polymorph that was run is S8.

The modes are from r²SCAN+rVV10, and the response to a field from r²SCAN, in our DFT code.

A field changes the inverse of ε∞ by r times the field, which is the linear electro-optic effect. In a field too fast for the crystal to change its shape, r has two parts. The electrons' is −4d/n⁴ along a principal axis, from the second-harmonic tensor d that was calculated with the piezoelectricity. In pm/V, with the light's pairs xx, yy, zz, yz, xz and xy as rows and the field along x, y and z as columns, it is:

```
-0.335  -0.055   0.128
 0.227  -0.017   0.167
 0.020   0.006   0.017
-0.025   0.161   0.009
 0.118  -0.025   0.020
-0.062   0.230  -0.021
```

The ions' part comes from modes that both carry a dipole p and have a Raman tensor R. A field E moves the mode by p·E/ω², which changes ε∞ by 4πR/V times that. The dipoles and tensors are those calculated for the infrared and Raman spectra. Each mode gives the following to r₃₂, the largest entry of the whole, and to its own largest entry, in pm/V:

| cm⁻¹ | Symmetry | Size of p (e/√amu) | Size of R (Å²/√amu) | To r₃₂ | Its largest |
| --- | --- | --- | --- | --- | --- |
| 32.2 | A | 0.0228 | 0.064 | 0.0442 | 0.0681 |
| 44.3 | A | 0.0293 | 0.046 | 0.0074 | 0.0528 |
| 58.1 | A | 0.2088 | 0.211 | -0.0039 | 1.5947 |
| 61.2 | A | 0.0819 | 0.280 | -0.0114 | 0.7369 |
| 65.8 | A | 0.2869 | 0.468 | 1.9005 | 2.3716 |
| 70.7 | A | 0.2047 | 0.501 | 1.1024 | 1.4957 |
| 74.9 | A | 0.3527 | 0.275 | -0.1618 | 1.1447 |
| 81.5 | A | 0.1517 | 0.193 | 0.1127 | 0.2800 |
| 82.3 | A | 0.1224 | 0.105 | 0.0388 | 0.0858 |
| 84.8 | A | 0.1525 | 0.080 | 0.0005 | 0.1155 |
| 90.1 | A | 0.1351 | 0.333 | -0.2279 | 0.2838 |
| 98.4 | A | 0.4593 | 0.359 | 0.5382 | 1.1721 |
| 101.7 | A | 0.2724 | 0.339 | 0.1839 | 0.7163 |
| 109.0 | A | 0.1050 | 0.244 | -0.1363 | 0.1363 |
| 109.4 | A | 0.2020 | 0.431 | -0.2926 | 0.4457 |
| 114.2 | A | 0.3029 | 0.265 | 0.0188 | 0.5213 |
| 119.5 | A | 0.0863 | 0.091 | -0.0101 | 0.0279 |
| 124.0 | A | 0.4859 | 0.382 | -0.0012 | 0.6692 |
| 127.9 | A | 0.2321 | 0.230 | 0.1162 | 0.2840 |
| 135.7 | A | 0.0807 | 0.142 | 0.0445 | 0.0466 |
| 138.3 | A | 0.2925 | 0.328 | -0.0202 | 0.2326 |
| 142.7 | A | 0.1696 | 0.585 | 0.3782 | 0.3782 |
| 148.8 | A | 0.4020 | 0.525 | -0.1086 | 0.5877 |
| 169.9 | A | 0.2026 | 1.115 | 0.1124 | 0.5704 |
| 172.2 | A | 0.4947 | 0.478 | -0.1536 | 0.5004 |
| 177.6 | A | 0.2552 | 0.216 | -0.0201 | 0.0909 |
| 187.3 | A | 0.4162 | 0.315 | 0.0826 | 0.3232 |
| 188.7 | A | 0.3376 | 0.674 | 0.2664 | 0.6787 |
| 203.2 | A | 0.2033 | 0.412 | 0.0208 | 0.1969 |
| 211.6 | A | 0.2677 | 0.788 | 0.0642 | 0.3860 |
| 221.5 | A | 0.3428 | 0.778 | 0.0118 | 0.5121 |
| 241.7 | A | 0.2690 | 0.284 | 0.0098 | 0.1573 |
| 249.4 | A | 0.2249 | 0.880 | -0.1173 | 0.2253 |
| 293.1 | A | 0.0520 | 0.249 | -0.0003 | 0.0195 |
| 295.8 | A | 0.1539 | 0.373 | -0.0227 | 0.0685 |
| 300.1 | A | 0.0561 | 0.117 | -0.0032 | 0.0062 |
| 306.1 | A | 0.2679 | 0.331 | -0.0395 | 0.0429 |
| 312.7 | A | 0.1184 | 0.640 | -0.0047 | 0.0574 |
| 314.8 | A | 0.1953 | 0.544 | -0.0463 | 0.0545 |
| 318.3 | A | 0.1412 | 0.365 | -0.0192 | 0.0260 |
| 329.0 | A | 0.3460 | 0.636 | -0.0849 | 0.1420 |
| 346.4 | A | 0.5464 | 0.474 | 0.0990 | 0.1347 |
| 353.5 | A | 0.3696 | 1.732 | -0.1697 | 0.3435 |
| 369.4 | A | 0.6567 | 1.214 | 0.2228 | 0.4454 |
| 380.4 | A | 0.0646 | 0.168 | 0.0015 | 0.0045 |
| 384.1 | A | 0.0437 | 0.496 | -0.0054 | 0.0111 |
| 411.7 | A | 0.1558 | 0.203 | -0.0064 | 0.0101 |
| 448.2 | A | 0.0530 | 0.151 | 0.0011 | 0.0028 |
| 453.9 | A | 0.1911 | 0.375 | 0.0073 | 0.0249 |
| 480.2 | A | 0.1703 | 0.258 | 0.0005 | 0.0096 |
| 483.3 | A | 0.1283 | 0.244 | -0.0022 | 0.0068 |
| 487.7 | A | 0.0652 | 0.681 | -0.0010 | 0.0138 |
| 490.8 | A | 0.0517 | 0.272 | -0.0029 | 0.0033 |
| 542.7 | A | 0.0545 | 0.187 | -0.0004 | 0.0030 |
| 543.8 | A | 0.0598 | 0.152 | 0.0003 | 0.0026 |
| 575.7 | A | 0.3559 | 0.386 | 0.0175 | 0.0296 |
| 580.5 | A | 0.0370 | 0.047 | 0.0003 | 0.0003 |
| 624.3 | A | 0.0156 | 0.987 | 0.0006 | 0.0036 |
| 626.7 | A | 0.0491 | 0.481 | 0.0009 | 0.0049 |
| 734.0 | A | 0.0682 | 0.251 | -0.0015 | 0.0019 |
| 737.6 | A | 0.2200 | 1.122 | -0.0377 | 0.0377 |
| 800.4 | A | 1.0018 | 0.281 | -0.0076 | 0.0405 |
| 819.0 | A | 0.2268 | 0.205 | -0.0001 | 0.0037 |
| 920.0 | A | 0.9394 | 0.905 | -0.0011 | 0.0806 |
| 930.1 | A | 0.7478 | 0.628 | -0.0051 | 0.0325 |
| 985.0 | A | 1.1432 | 0.938 | 0.0002 | 0.0632 |
| 990.5 | A | 0.2516 | 0.409 | 0.0018 | 0.0066 |
| 1033.2 | A | 0.5859 | 1.010 | 0.0239 | 0.0282 |
| 1037.0 | A | 0.8908 | 0.421 | -0.0077 | 0.0221 |
| 1043.6 | A | 0.7699 | 0.357 | 0.0043 | 0.0190 |
| 1046.3 | A | 0.6724 | 0.324 | 0.0030 | 0.0098 |
| 1054.5 | A | 0.9922 | 0.864 | 0.0013 | 0.0686 |
| 1081.6 | A | 0.3141 | 0.196 | 0.0024 | 0.0033 |
| 1106.7 | A | 1.8377 | 0.641 | 0.0477 | 0.0658 |
| 1140.4 | A | 0.2673 | 0.260 | -0.0023 | 0.0035 |

Together with the electrons' part, the tensor at zero strain is:

```
-3.536   0.024  -0.374
 0.708   2.741  -2.225
 0.108   3.759  -2.759
 0.389  -1.291   2.017
 0.091  -0.441  -0.067
 0.230  -0.067   0.139
```

So r₃₂ is 0.006 from the electrons plus 3.754 from the ions, or 3.759 pm/V. The bound on d gives an error of 0.007, an error of 0.199 Å² in each atom's Raman slopes 0.315, the tests of the frequencies 0.011 and the error of ε∞ 0.024, which is 0.316 in quadrature. A slow field also strains the crystal, which adds a part that isn't included. The light's frequency is taken as zero.

The error bars are numerical, and rounded up. They leave out the functional's own error, which is usually the larger, and all effects of temperature.

Further known sources of error: an incomplete relaxation.
